# HSE06 under pressure for F3-1: Ti2Si3Se9O

Its self-consistent runs, the preliminary ones and those for corrections included. Energies and band edges depend on the cutoff and k-points, and different programs and functionals share no zero. A gap that is reported also takes in k-points off these meshes
| Program | Functional | Cutoff (eV) | Cell | Å³/atom | k-points | Energy (eV) | Band edges on its mesh (eV) | Pressure (GPa) | Largest force (eV/Å) |
| --- | --- | --- | --- | --- | --- | --- | --- | --- | --- |
| Our DFT code | r2scan+rvv10 | 500 | Ti2Si3O1Se9 | 24.146 | 43 | −56795.03787 | 6.6680 7.0307 | −0.116 | 0.0010 |
| Our DFT code | r2scan+rvv10 | 500 | Ti2Si3O1Se9 | 24.388 | 43 | −56795.03418 | 6.5492 6.9046 | −0.260 | 0.0006 |
| Our DFT code | r2scan+rvv10 | 500 | Ti2Si3O1Se9 | 24.388 | 43 | −56795.03217 | 6.5554 6.9120 | −0.321 | 0.0014 |
| Our DFT code | r2scan+rvv10 | 500 | Ti2Si3O1Se9 | 24.388 | 43 | −56795.01748 | 6.4778 6.9432 | −0.561 | 0.0012 |
| Our DFT code | r2scan+rvv10 | 500 | Ti2Si3O1Se9 | 24.146 | 43 | −56795.03535 | 6.6677 7.0266 | −0.111 | 0.0007 |
| Our DFT code | r2scan+rvv10 | 500 | Ti2Si3O1Se9 | 23.906 | 43 | −56795.03675 | 6.7950 7.1519 | 0.103 | 0.0009 |
| Our DFT code | r2scan+rvv10 | 500 | Ti2Si3O1Se9 | 24.388 | 43 | −56795.03421 | 6.5421 6.9113 | −0.316 | 0.0015 |
| Our DFT code | r2scan+rvv10 | 500 | Ti2Si3O1Se9 | 23.906 | 43 | −56795.03677 | 6.7952 7.1516 | 0.105 | 0.0010 |
| Our DFT code | r2scan+rvv10 | 500 | Ti2Si3O1Se9 | 24.388 | 43 | −56795.03419 | 6.5419 6.9115 | −0.318 | 0.0015 |
| Our DFT code | hse06 | 500 | Ti2Si3O1Se9 | 24.146 | 17 | −56720.62832 | 6.5116 7.3303 |  |  |
| Our DFT code | hse06 (U for its start only) | 500 | Ti2Si3O1Se9 | 24.146 | 17 | −56720.63099 | 6.5115 7.3304 |  |  |
| Our DFT code | r2scan+rvv10 | 500 | Ti2Si3O1Se9 | 23.906 | 28 | −56795.03625 | 6.7986 7.1424 |  |  |
| Our DFT code | r2scan+rvv10 | 500 | Ti2Si3O1Se9 | 24.146 | 28 | −56795.03737 | 6.6712 7.0219 |  |  |
| Our DFT code | r2scan+rvv10 | 500 | Ti2Si3O1Se9 | 24.388 | 28 | −56795.03368 | 6.5448 6.9030 |  |  |
| Our DFT code | hse06 | 500 | Ti2Si3O1Se9 | 23.906 | 17 | −56720.60257 | 6.6477 7.4368 |  |  |
| Our DFT code | hse06 | 500 | Ti2Si3O1Se9 | 24.146 | 17 | −56720.62815 | 6.5202 7.3198 |  |  |
| Our DFT code | hse06 | 500 | Ti2Si3O1Se9 | 24.388 | 17 | −56720.64942 | 6.3937 7.2044 |  |  |
